# Searches of neighbouring compositions: Y2Ti3Pb3H30

DFT here is VASP in r²SCAN+rVV10. “The potential” is a learned interatomic potential.

YTiH15Pb2, as DFT relaxed it:
P1; a 3.390, b 5.790, c 26.494, α 88.6, β 86.7, γ 90.0
Y 0.700 0.879 0.474
Y 0.144 0.715 0.596
Ti 0.650 0.201 0.585
Ti 0.195 0.392 0.485
H 0.162 0.357 0.558
H 0.799 0.783 0.232
H 0.852 0.303 0.137
H 0.511 0.273 0.843
H 0.423 0.900 0.920
H 0.287 0.337 0.256
H 0.324 0.750 0.148
H 0.025 0.707 0.839
H 0.923 0.467 0.933
H 0.920 0.807 0.033
H 0.864 0.684 0.031
H 0.409 0.231 0.047
H 0.372 0.266 0.021
H 0.701 0.518 0.470
H 0.215 0.675 0.440
H 0.201 0.085 0.471
H 0.683 0.238 0.512
H 0.966 0.342 0.931
H 0.001 0.834 0.836
H 0.365 0.724 0.121
H 0.303 0.346 0.228
H 0.484 0.918 0.946
H 0.505 0.278 0.815
H 0.825 0.176 0.140
H 0.805 0.911 0.234
H 0.629 0.918 0.630
H 0.643 0.508 0.600
H 0.143 0.076 0.600
H 0.663 0.902 0.556
H 0.182 0.691 0.514
Pb 0.745 0.258 0.381
Pb 0.587 0.855 0.715
Pb 0.097 0.335 0.689
Pb 0.257 0.739 0.356
Y has 9 H at 2.07–2.33 Å; Ti has 8 H at 1.82–2.04 Å; Pb has 1 or 5 H at 2.25–3.37 Å; H–H contacts of 0.74–0.75 Å.

The relaxation of YTiH15Pb2 on the coarser k-mesh, printed by the script:
step   energy/eV  volume/Å³  force/(eV/Å)  pressure/GPa  cycles
   1  -400.76026    524.496        0.1738         0.248      17
   2  -400.76514    534.266        0.2058        -0.076      14
   3   -400.8215    533.588        0.0976        -0.098      13
   4  -400.84297    528.269        0.0512        -0.063      12
   5  -400.84671    524.782        0.1413        -0.094      13
   6  -400.84788    520.982        0.1511        -0.129      12
   7  -400.84989    522.808        0.1508        -0.116      13
   8  -400.84996     526.79        0.0525          -0.2      13
   9  -400.85185    524.121        0.1224        -0.174      13
  10  -400.85096     519.77        0.2107        -0.086      13
  11  -400.85278    520.096        0.1099        -0.117      14
  12  -400.85289    523.724        0.1491        -0.133      12
  13  -400.85422    523.283        0.1417        -0.143      13
  14  -400.85372    521.483        0.1787        -0.129      13
  15  -400.85509    521.691        0.0221         -0.04      13
  16  -400.75978    521.691        0.1219        -0.039      12
  17  -400.75873    513.002         0.091         0.208      13
  18  -400.75407    532.643        0.2272        -0.374      16
  19  -400.77435    522.801        0.1562        -0.148      13
  20  -400.76739    516.506        0.2155          0.03      13
  21  -400.82245    522.801        0.2318        -0.194      11
  22  -400.82137    513.416        0.2506         0.047      12
  23  -400.85296    518.054        0.0683        -0.092      12
  24  -400.85413    518.373        0.0554        -0.087      12
  25  -400.85621    519.241        0.0295        -0.088      13
  26  -400.76119    519.241        0.1282        -0.037      11
  27  -400.75934    510.556        0.1025         0.224      12
  28  -400.75716     528.97        0.2509        -0.298      14
  29  -400.76373    521.676        0.3056        -0.131      13
  30  -400.78045    518.132        0.1567        -0.028      12
  31  -400.78365    522.563        0.0623         -0.18      12
  32  -400.78281    521.463        0.0661        -0.168      12
  33  -400.78572    519.019        0.0318        -0.079      13

VASP's OSZICAR for YTiH15Pb2, on the final 10×6×2 k-mesh:
       N       E                     dE             d eps       ncg     rms          rms(c)
DAV:   1    -0.400983090125E+03   -0.40098E+03   -0.29249E+00 20388   0.115E+01    0.355E+00
DAV:   2    -0.402163448726E+03   -0.11804E+01   -0.96188E+00 26712   0.124E+01    0.912E+00
DAV:   3    -0.400799071740E+03    0.13644E+01   -0.56161E+00 26448   0.828E+00    0.239E+00
DAV:   4    -0.400788497154E+03    0.10575E-01   -0.30773E-01 27492   0.230E+00    0.729E-01
DAV:   5    -0.400797532760E+03   -0.90356E-02   -0.33904E-02 26544   0.771E-01    0.541E-01
DAV:   6    -0.400796316237E+03    0.12165E-02   -0.10966E-02 27516   0.515E-01    0.203E-01
DAV:   7    -0.400797059788E+03   -0.74355E-03   -0.55093E-03 25932   0.302E-01    0.153E-01
DAV:   8    -0.400796792955E+03    0.26683E-03   -0.57139E-03 26640   0.194E-01    0.640E-02
DAV:   9    -0.400796669546E+03    0.12341E-03   -0.92941E-04 24300   0.107E-01    0.206E-02
DAV:  10    -0.400796683116E+03   -0.13570E-04   -0.94121E-05 21060   0.465E-02    0.105E-02
DAV:  11    -0.400796684409E+03   -0.12930E-05   -0.58398E-06 13272   0.198E-02
   1 F= -.40079668E+03 E0= -.40078572E+03  d E =-.219285E-01

YTi2H19Pb2, as DFT relaxed it:
P1; a 3.333, b 8.600, c 21.317, α 80.7, β 89.4, γ 78.9
Y 0.838 0.251 0.247
Y 0.157 0.613 0.250
Ti 0.362 0.221 0.102
Ti 0.486 0.954 0.220
Ti 0.030 0.882 0.105
Ti 0.699 0.547 0.110
H 0.772 0.516 0.523
H 0.160 0.509 0.664
H 0.281 0.362 0.275
H 0.257 0.581 0.662
H 0.416 0.085 0.285
H 0.584 0.777 0.089
H 0.477 0.985 0.132
H 0.813 0.314 0.137
H 0.520 0.903 0.395
H 0.497 0.885 0.430
H 0.639 0.509 0.551
H 0.210 0.526 0.828
H 0.964 0.993 0.254
H 0.214 0.540 0.792
H 0.380 0.174 0.190
H 0.799 0.224 0.367
H 0.497 0.861 0.591
H 0.946 0.146 0.365
H 0.656 0.790 0.587
H 0.879 0.050 0.515
H 0.072 0.903 0.719
H 0.718 0.489 0.302
H 0.976 0.900 0.688
H 0.712 0.509 0.199
H 0.249 0.450 0.090
H 0.916 0.115 0.087
H 0.579 0.760 0.274
H 0.056 0.621 0.366
H 0.181 0.686 0.359
H 0.005 0.112 0.505
H 0.886 0.267 0.765
H 0.147 0.646 0.139
H 0.787 0.267 0.733
H 0.037 0.857 0.194
H 0.236 0.355 0.430
H 0.447 0.209 0.609
H 0.361 0.354 0.459
H 0.320 0.181 0.636
Pb 0.788 0.387 0.977
Pb 0.452 0.054 0.986
Pb 0.124 0.711 0.984
Pb 0.530 0.917 0.862
Y has 9 or 10 H at 2.05–2.50 Å; Ti has 7 or 8 H at 1.84–2.04 Å; Pb has 4 to 10 H at 2.84–4.09 Å; H–H contacts of 0.74–0.75 Å.

The relaxation of YTi2H19Pb2 on the coarser k-mesh, printed by the script:
step   energy/eV  volume/Å³  force/(eV/Å)  pressure/GPa  cycles
   1  -459.82103    608.862        0.1302         0.115      19
   2  -459.82075    600.226        0.1335         0.319      14
   3  -459.84821    603.972         0.051         0.015      13
   4  -459.85277    598.883        0.0344        -0.088      13
   5  -459.85285    593.424        0.0359         -0.08      13
   6   -459.8528    588.127        0.0806        -0.092      13
   7  -459.85434    585.822         0.099        -0.139      14
   8    -459.857    588.068        0.0342        -0.169      13
   9  -459.80012    588.068        0.1123        -0.145      19
  10  -459.79673    579.566        0.1106         0.082      14
  11  -459.80633    588.793         0.033         -0.13      13
  12  -459.80753    591.355        0.0434         -0.14      14
  13  -459.80852    591.662        0.0169        -0.097      14

VASP's OSZICAR for YTi2H19Pb2, on the final 10×4×2 k-mesh:
       N       E                     dE             d eps       ncg     rms          rms(c)
DAV:   1    -0.485683949783E+03   -0.48568E+03   -0.30518E+01 22088   0.435E+01    0.369E+01
DAV:   2    -0.543104355363E+03   -0.57420E+02   -0.68694E+02 23016   0.199E+02    0.588E+01
DAV:   3    -0.484911989914E+03    0.58192E+02   -0.13798E+02 23288   0.782E+01    0.234E+01
DAV:   4    -0.470312025968E+03    0.14600E+02   -0.23081E+01 22344   0.237E+01    0.164E+01
DAV:   5    -0.466577454234E+03    0.37346E+01   -0.96443E+00 22664   0.132E+01    0.137E+01
DAV:   6    -0.464176287763E+03    0.24012E+01   -0.14182E+00 22488   0.528E+00    0.116E+01
DAV:   7    -0.460854081257E+03    0.33222E+01   -0.22190E+00 21528   0.763E+00    0.728E+00
DAV:   8    -0.460434254505E+03    0.41983E+00   -0.80131E-01 22900   0.448E+00    0.554E+00
DAV:   9    -0.460047801584E+03    0.38645E+00   -0.39587E-01 23040   0.381E+00    0.376E+00
DAV:  10    -0.460012869406E+03    0.34932E-01   -0.24568E-01 22800   0.280E+00    0.329E+00
DAV:  11    -0.459836780239E+03    0.17609E+00   -0.25047E-01 22360   0.312E+00    0.125E+00
DAV:  12    -0.459865709613E+03   -0.28929E-01   -0.67673E-02 21768   0.124E+00    0.155E+00
DAV:  13    -0.459829548691E+03    0.36161E-01   -0.65442E-02 22120   0.156E+00    0.501E-01
DAV:  14    -0.459833228132E+03   -0.36794E-02   -0.15776E-02 22180   0.565E-01    0.474E-01
DAV:  15    -0.459832533682E+03    0.69445E-03   -0.20395E-02 22032   0.822E-01    0.401E-01
DAV:  16    -0.459830729865E+03    0.18038E-02   -0.40530E-03 20652   0.278E-01    0.193E-01
DAV:  17    -0.459830389828E+03    0.34004E-03   -0.14384E-03 20584   0.170E-01    0.473E-02
DAV:  18    -0.459830436779E+03   -0.46951E-04   -0.20541E-04 18316   0.646E-02    0.224E-02
DAV:  19    -0.459830465851E+03   -0.29072E-04   -0.74315E-05 16016   0.619E-02    0.435E-02
DAV:  20    -0.459830434719E+03    0.31131E-04   -0.95670E-05 11032   0.569E-02    0.116E-02
DAV:  21    -0.459830438547E+03   -0.38280E-05   -0.19215E-05 11552   0.291E-02
   1 F= -.45983044E+03 E0= -.45980852E+03  d E =-.438383E-01

TiH2, as DFT relaxed it:
I4/mmm; a 3.187, b 3.187, c 4.167, α 90.0, β 90.0, γ 90.0
Ti 2a 0.000 0.000 0.000
H 4d 0.500 0.000 0.250
Ti has 8 H at 1.90 Å.

The relaxation of TiH2 on the coarser k-mesh, printed by the script:
step  energy/eV  volume/Å³  force/(eV/Å)  pressure/GPa  cycles
   1  -23.42497      21.57             0        -2.792       7
   2  -23.42082     20.906             0         1.291       8
   3  -23.42722     21.002             0         1.273       8
   4  -23.42872     21.159             0        -0.026       8

VASP's OSZICAR for TiH2, on the final 13×13×15 k-mesh:
       N       E                     dE             d eps       ncg     rms          rms(c)
DAV:   1    -0.234324382604E+02   -0.23432E+02   -0.23326E-01 41348   0.600E+00    0.445E-01
DAV:   2    -0.234315134297E+02    0.92483E-03   -0.40146E-03 43944   0.145E+00    0.192E-01
DAV:   3    -0.234318107659E+02   -0.29734E-03   -0.46030E-04 42288   0.194E-01    0.101E-01
DAV:   4    -0.234320189785E+02   -0.20821E-03   -0.21056E-04 42688   0.139E-01    0.143E-02
DAV:   5    -0.234320236631E+02   -0.46846E-05   -0.79517E-06 43096   0.446E-02    0.567E-03
DAV:   6    -0.234320244736E+02   -0.81057E-06   -0.42416E-07 24936   0.128E-02
   1 F= -.23432024E+02 E0= -.23429687E+02  d E =-.467545E-02

H, as DFT relaxed it:
I4/mmm; a 3.259, b 3.259, c 4.377, α 90.0, β 90.0, γ 90.0
H 4e 0.000 0.000 0.915
H–H contacts of 0.74 Å.

The relaxation of H on the coarser k-mesh, printed by the script:
step  energy/eV  volume/Å³  force/(eV/Å)  pressure/GPa  cycles
   1   -6.82099     34.557         0.032         -0.14       6
   2   -6.82119      33.87        0.0397        -0.134       6
   3   -6.82227     30.466        0.0217        -0.165       7
   4   -6.82317     26.447        0.0474        -0.107       7
   5   -6.82291     23.083        0.0153        -0.062       7
   6   -6.82331     23.448         0.062         -0.21       7
   7    -6.8239     23.704        0.0618        -0.221       7
   8   -6.82457     23.998        0.0832        -0.002       7
   9   -6.82453     23.014        0.0887         0.046       7
  10   -6.82455     22.412        0.0557         0.019       7
  11   -6.82479     22.331        0.0731          0.05       7
  12    -6.8253       22.6         0.022        -0.061       7
  13   -6.82558     22.986        0.0353        -0.061       7
  14   -6.82573     23.313        0.0418        -0.207       7
  15   -6.82569     23.245        0.0017        -0.133       7

VASP's OSZICAR for H, on the final 13×13×14 k-mesh:
       N       E                     dE             d eps       ncg     rms          rms(c)
DAV:   1    -0.682544069480E+01   -0.68254E+01   -0.38290E-02 18104   0.843E-01    0.783E-02
DAV:   2    -0.682555793001E+01   -0.11724E-03   -0.34607E-04 23494   0.702E-02    0.542E-02
DAV:   3    -0.682563457617E+01   -0.76646E-04   -0.16135E-04 18746   0.566E-02    0.111E-02
DAV:   4    -0.682563141977E+01    0.31564E-05   -0.13523E-05 18722   0.160E-02    0.620E-03
DAV:   5    -0.682563336910E+01   -0.19493E-05   -0.34270E-06 20312   0.896E-03    0.998E-04
DAV:   6    -0.682563335260E+01    0.16502E-07   -0.69271E-08 20978   0.119E-03
   1 F= -.68256334E+01 E0= -.68256334E+01  d E =-.284633E-10

The lowest states of the two searches for YTi2H19Pb2, in the potential:
group  atoms  Å³/atom  meV/atom
P1        48    12.69       0.0
P1        48    12.73       0.7
P1        48    12.89       1.0
P1        48    13.20       1.2
P1        48    12.88       2.1
P1        48    12.54       4.3
P1        48    12.88      29.8
P1        48    12.90      29.9
P1        48    12.73      31.4
P1        48    12.67      31.4
P1        48    13.06      32.8
P1        48    12.93      33.5

The lowest of them:
P1; a 3.327, b 8.565, c 22.071, α 80.7, β 89.2, γ 78.8
Y 0.834 0.253 0.244
Y 0.152 0.617 0.246
Ti 0.361 0.224 0.104
Ti 0.483 0.957 0.217
Ti 0.032 0.881 0.106
Ti 0.699 0.547 0.112
H 0.758 0.533 0.525
H 0.167 0.509 0.667
H 0.276 0.367 0.268
H 0.266 0.580 0.667
H 0.412 0.090 0.281
H 0.585 0.779 0.088
H 0.477 0.986 0.131
H 0.813 0.315 0.138
H 0.509 0.902 0.390
H 0.471 0.886 0.423
H 0.617 0.524 0.551
H 0.230 0.499 0.832
H 0.962 0.993 0.251
H 0.253 0.510 0.798
H 0.377 0.178 0.189
H 0.805 0.239 0.361
H 0.499 0.870 0.598
H 0.913 0.153 0.362
H 0.653 0.796 0.596
H 0.894 0.032 0.512
H 0.069 0.899 0.726
H 0.713 0.490 0.296
H 0.961 0.893 0.697
H 0.709 0.511 0.198
H 0.247 0.454 0.089
H 0.916 0.118 0.088
H 0.576 0.763 0.270
H 0.046 0.619 0.360
H 0.187 0.678 0.355
H 0.015 0.094 0.500
H 0.908 0.265 0.758
H 0.146 0.648 0.140
H 0.798 0.255 0.730
H 0.035 0.860 0.191
H 0.238 0.349 0.436
H 0.457 0.206 0.608
H 0.362 0.367 0.461
H 0.327 0.182 0.635
Pb 0.790 0.388 0.984
Pb 0.455 0.057 0.991
Pb 0.127 0.714 0.988
Pb 0.536 0.917 0.872
Y has 9 H at 2.03–2.30 Å; Ti has 7 or 8 H at 1.85–2.03 Å; Pb has 4 or 10 H at 2.83–4.34 Å; H–H contacts of 0.74–0.75 Å.

The lowest of them:
P1; a 6.710, b 6.712, c 17.743, α 89.4, β 79.3, γ 60.0
Y 0.732 0.418 0.627
Y 0.230 0.919 0.627
Y 0.230 0.417 0.627
Y 0.282 0.637 0.809
Ti 0.795 0.625 0.795
Ti 0.282 0.138 0.795
Ti 0.795 0.137 0.795
Ti 0.721 0.922 0.642
H 0.828 0.332 0.466
H 0.279 0.207 0.313
H 0.437 0.567 0.565
H 0.880 0.407 0.468
H 0.564 0.237 0.178
H 0.545 0.273 0.139
H 0.651 0.954 0.753
H 0.856 0.099 0.687
H 0.506 0.031 0.573
H 0.460 0.822 0.817
H 0.834 0.159 0.284
H 0.378 0.863 0.468
H 0.798 0.583 0.309
H 0.566 0.768 0.642
H 0.247 0.926 0.470
H 0.092 0.748 0.173
H 0.038 0.759 0.139
H 0.568 0.230 0.640
H 0.460 0.274 0.817
H 0.359 0.602 0.687
H 0.140 0.447 0.757
H 0.803 0.648 0.276
H 0.343 0.293 0.471
H 0.746 0.166 0.318
H 0.894 0.643 0.573
H 0.319 0.415 0.469
H 0.088 0.267 0.171
H 0.073 0.208 0.139
H 0.140 0.972 0.757
H 0.364 0.100 0.687
H 0.894 0.032 0.572
H 0.912 0.822 0.816
H 0.310 0.085 0.317
H 0.830 0.854 0.445
H 0.255 0.666 0.322
H 0.031 0.767 0.640
H 0.844 0.840 0.403
H 0.517 0.826 0.166
H 0.594 0.710 0.144
H 0.093 0.238 0.581
H 0.941 0.308 0.821
H 0.857 0.607 0.687
H 0.665 0.447 0.757
H 0.365 0.619 0.293
Pb 0.013 0.503 0.955
Pb 0.532 0.009 0.941
Pb 0.542 0.503 0.955
Pb 0.013 0.032 0.955
Y has 7 or 10 H at 2.03–2.38 Å; Ti has 7 or 10 H at 1.79–2.12 Å; Pb has 4 H at 2.78–3.44 Å; H–H contacts of 0.74–0.75 Å.

The lowest states of the two searches for YTiH15Pb2, in the potential:
group  atoms  Å³/atom  meV/atom
P1        38    13.80       0.0
P1        38    13.88       0.1
P1        38    14.30       0.7
P1        38    13.69       1.2
P1        38    14.25       1.9
P1        38    13.45       8.4
P1        38    13.69      34.9
P1        38    13.69      39.3
P1        38    13.83      39.5
P1        38    13.92      39.7
P1        38    14.08      40.0
P1        38    13.70      41.1

The lowest of them:
P1; a 3.349, b 5.716, c 27.437, α 90.1, β 93.1, γ 90.0
Y 0.295 0.125 0.475
Y 0.848 0.274 0.595
Ti 0.342 0.790 0.582
Ti 0.800 0.608 0.488
H 0.832 0.631 0.558
H 0.215 0.247 0.224
H 0.136 0.685 0.137
H 0.470 0.703 0.844
H 0.602 0.104 0.926
H 0.722 0.686 0.254
H 0.680 0.235 0.142
H 0.951 0.280 0.845
H 0.092 0.545 0.934
H 0.079 0.199 0.032
H 0.164 0.318 0.030
H 0.595 0.767 0.047
H 0.655 0.735 0.022
H 0.294 0.486 0.474
H 0.781 0.341 0.444
H 0.792 0.914 0.468
H 0.311 0.768 0.512
H 0.027 0.669 0.932
H 0.042 0.161 0.846
H 0.636 0.260 0.115
H 0.702 0.694 0.227
H 0.511 0.088 0.950
H 0.505 0.726 0.818
H 0.190 0.811 0.138
H 0.180 0.119 0.225
H 0.362 0.057 0.626
H 0.351 0.485 0.602
H 0.848 0.913 0.596
H 0.330 0.097 0.554
H 0.813 0.301 0.516
Pb 0.255 0.714 0.385
Pb 0.400 0.187 0.714
Pb 0.889 0.685 0.686
Pb 0.744 0.212 0.357
Y has 9 H at 2.06–2.28 Å; Ti has 8 H at 1.83–2.02 Å; Pb has 1 or 5 H at 2.50–3.16 Å; H–H contacts of 0.74 Å.

The lowest states of the two searches for YTi2H15Pb, in the potential:
group  atoms  Å³/atom  meV/atom
P1        38    11.01       0.0
P1        38    11.07       0.6
P1        38    11.18       0.6
P1        38    11.23       0.7
P1        38    11.44       1.1
P1        38    11.04       1.2
P1        38    11.13       1.3
P1        38    11.20       1.4
P1        38    11.32       1.6
P1        38    11.29       2.9
P1        38    11.65       5.2
P1        38    11.91       5.6

The lowest of them:
P1; a 3.282, b 5.336, c 24.024, α 85.0, β 86.4, γ 90.0
Y 0.727 0.620 0.143
Y 0.261 0.149 0.068
Ti 0.112 0.447 0.395
Ti 0.562 0.577 0.504
Ti 0.611 0.947 0.397
Ti 0.063 0.079 0.504
H 0.552 0.230 0.529
H 0.040 0.986 0.589
H 0.426 0.752 0.789
H 0.837 0.571 0.924
H 0.383 0.886 0.987
H 0.818 0.657 0.898
H 0.016 0.131 0.588
H 0.345 0.633 0.804
H 0.075 0.426 0.477
H 0.512 0.486 0.589
H 0.622 0.292 0.374
H 0.759 0.885 0.070
H 0.120 0.798 0.378
H 0.198 0.957 0.978
H 0.225 0.891 0.145
H 0.051 0.729 0.529
H 0.025 0.617 0.675
H 0.533 0.203 0.704
H 0.451 0.211 0.872
H 0.787 0.284 0.016
H 0.333 0.118 0.859
H 0.916 0.680 0.698
H 0.424 0.099 0.692
H 0.575 0.925 0.478
H 0.533 0.631 0.587
H 0.599 0.598 0.424
H 0.208 0.437 0.185
H 0.099 0.102 0.424
H 0.253 0.542 0.086
H 0.737 0.243 0.121
Pb 0.165 0.178 0.279
Pb 0.661 0.677 0.287
Y has 8 or 10 H at 2.12–2.51 Å; Ti has 7 or 9 H at 1.87–2.05 Å; Pb has 4 or 6 H at 2.55–3.30 Å; H–H contacts of 0.74–0.78 Å.

The lowest states of the two searches for YTi2H23Pb3, in the potential:
group  atoms  Å³/atom  meV/atom
P1        58    13.45       0.0
P1        58    12.91       7.7
P1        58    13.23      12.7
P1        58    12.84      13.4
P1        58    12.85      13.4
P1        58    13.21      13.9
P1        58    13.18      14.0
P1        58    13.45      14.1
P1        58    12.79      17.4
P1        58    12.68      18.5
P1        58    12.72      19.6
P1        58    12.82      20.2

The lowest of them:
P1; a 3.287, b 7.548, c 32.237, α 91.8, β 91.7, γ 102.5
Y 0.178 0.914 0.829
Y 0.813 0.224 0.757
Ti 0.470 0.492 0.832
Ti 0.726 0.955 0.921
Ti 0.055 0.615 0.916
Ti 0.382 0.277 0.906
H 0.302 0.088 0.258
H 0.972 0.372 0.272
H 0.435 0.749 0.478
H 0.889 0.928 0.577
H 0.390 0.182 0.493
H 0.044 0.628 0.854
H 0.895 0.551 0.731
H 0.753 0.950 0.705
H 0.214 0.026 0.765
H 0.942 0.988 0.428
H 0.979 0.232 0.639
H 0.514 0.156 0.338
H 0.406 0.394 0.778
H 0.290 0.075 0.938
H 0.607 0.693 0.264
H 0.754 0.372 0.422
H 0.170 0.653 0.366
H 0.965 0.509 0.562
H 0.532 0.570 0.645
H 0.171 0.857 0.900
H 0.760 0.867 0.561
H 0.748 0.066 0.810
H 0.042 0.518 0.717
H 0.572 0.987 0.697
H 0.354 0.125 0.354
H 0.790 0.948 0.411
H 0.853 0.236 0.620
H 0.313 0.691 0.350
H 0.785 0.760 0.275
H 0.674 0.444 0.433
H 0.312 0.247 0.715
H 0.809 0.454 0.547
H 0.485 0.660 0.641
H 0.292 0.683 0.490
H 0.397 0.028 0.245
H 0.092 0.395 0.292
H 0.925 0.414 0.812
H 0.609 0.713 0.937
H 0.255 0.131 0.509
H 0.937 0.376 0.924
H 0.577 0.723 0.805
H 0.058 0.588 0.975
H 0.499 0.517 0.892
H 0.818 0.157 0.890
H 0.683 0.901 0.867
H 0.350 0.245 0.848
Pb 0.915 0.292 0.996
Pb 0.200 0.853 0.004
Pb 0.578 0.565 0.072
Pb 0.512 0.379 0.162
Pb 0.864 0.119 0.094
Pb 0.210 0.788 0.147
Y has 8 or 9 H at 2.06–2.35 Å; Ti has 7 or 8 H at 1.77–2.03 Å; Pb has 1 to 8 H at 2.14–5.17 Å; H–H contacts of 0.74–0.75 Å; Ti–Ti contacts of 2.90–3.00 Å.

The lowest states of the two searches for YTi3H23Pb2, in the potential:
group  atoms  Å³/atom  meV/atom
P1        58    13.27       0.0
P1        58    13.71       0.6
P1        58    13.42       0.9
P1        58    13.51       5.8
P1        58    12.68       6.5
P1        58    13.57       7.0
P1        58    13.52       7.2
P1        58    12.68       8.8
P1        58    12.28       8.9
P1        58    12.71       9.4
P1        58    12.59      11.8
P1        58    12.76      13.7

The lowest of them:
P1; a 5.759, b 6.504, c 21.662, α 93.2, β 95.5, γ 107.0
Y 0.925 0.410 0.879
Y 0.271 0.044 0.120
Ti 0.270 0.537 0.095
Ti 0.822 0.659 0.008
Ti 0.373 0.794 0.990
Ti 0.925 0.917 0.903
Ti 0.373 0.293 0.989
Ti 0.822 0.161 0.009
H 0.964 0.803 0.576
H 0.064 0.232 0.517
H 0.642 0.534 0.470
H 0.873 0.433 0.765
H 0.344 0.250 0.691
H 0.810 0.890 0.733
H 0.868 0.214 0.306
H 0.179 0.583 0.396
H 0.235 0.348 0.156
H 0.866 0.316 0.765
H 0.315 0.182 0.717
H 0.777 0.894 0.699
H 0.874 0.252 0.275
H 0.154 0.629 0.425
H 0.329 0.138 0.233
H 0.441 0.994 0.515
H 0.070 0.872 0.597
H 0.569 0.993 0.524
H 0.693 0.450 0.483
H 0.681 0.914 0.403
H 0.083 0.230 0.483
H 0.475 0.575 0.026
H 0.235 0.732 0.155
H 0.713 0.374 0.970
H 0.379 0.562 0.264
H 0.917 0.759 0.273
H 0.266 0.108 0.366
H 0.463 0.581 0.618
H 0.279 0.720 0.728
H 0.915 0.286 0.634
H 0.324 0.021 0.233
H 0.961 0.722 0.843
H 0.040 0.708 0.947
H 0.194 0.698 0.699
H 0.814 0.324 0.620
H 0.447 0.533 0.586
H 0.003 0.728 0.296
H 0.368 0.190 0.386
H 0.432 0.571 0.297
H 0.960 0.106 0.843
H 0.038 0.199 0.947
H 0.721 0.879 0.972
H 0.157 0.255 0.051
H 0.156 0.746 0.051
H 0.483 0.080 0.028
H 0.762 0.869 0.385
Pb 0.470 0.559 0.878
Pb 0.726 0.894 0.120
Pb 0.759 0.425 0.124
Pb 0.436 0.029 0.875
Y has 7 H at 2.16–2.47 Å; Ti has 5 H at 1.83–2.00 Å; Pb has 5 or 8 H at 2.79–3.32 Å; H–H contacts of 0.74–0.76 Å; Ti–Ti contacts of 2.90–2.96 Å.
